# Phonons of Li2SnCl6 in DFT: LiSn2Pd2Cl9

Calculated with VASP (r²SCAN+rVV10) and phonopy.

## The displacements

| Run | Atom | Displacement (Å) | Energy above the undisplaced cell (meV) | Restoring force over displacement (eV/Å²) | Electronic steps |
| --- | --- | --- | --- | --- | --- |
| 1 | Li 1 | 0.0000 −0.0102 0.0172 | −0.04 | 0.686 | 10 |
| 2 | Li 1 | 0.0176 0.0094 0.0000 | 0.32 | 1.276 | 12 |
| 3 | Cl 17 | 0.0000 −0.0102 0.0172 | 1.32 | 6.778 | 10 |
| 4 | Cl 17 | 0.0000 −0.0102 −0.0172 | 0.93 | 3.741 | 9 |
| 5 | Cl 17 | 0.0176 0.0094 0.0000 | 0.78 | 4.027 | 11 |
| 6 | Cl 25 | 0.0000 −0.0102 0.0172 | 0.90 | 3.816 | 10 |
| 7 | Cl 25 | 0.0176 0.0094 0.0000 | 0.57 | 3.104 | 12 |
| 8 | Sn 65 | 0.0000 −0.0102 0.0172 | 3.11 | 15.324 | 11 |
| 9 | Sn 65 | 0.0176 0.0094 0.0000 | 2.94 | 14.503 | 11 |
| 10 | Li 1 | 0.0000 0.0102 −0.0172 | 0.62 | 2.385 | 11 |
| 11 | Cl 17 | 0.0000 0.0102 −0.0172 | 1.41 | 6.416 | 11 |
| 12 | Cl 17 | 0.0000 0.0102 0.0172 | 0.66 | 3.745 | 12 |
| 13 | Cl 17 | −0.0176 −0.0094 0.0000 | 0.90 | 3.967 | 12 |
| 14 | Cl 25 | 0.0000 0.0102 −0.0172 | 0.71 | 3.783 | 11 |
| 15 | Cl 25 | −0.0176 −0.0094 0.0000 | 0.76 | 3.170 | 11 |
| 16 | Li 1 | −0.0176 −0.0094 0.0000 | 0.32 | 1.257 | 14 |
| 17 | Sn 65 | 0.0000 0.0102 −0.0172 | 3.11 | 15.297 | 12 |
| 18 | Sn 65 | −0.0176 −0.0094 0.0000 | 2.95 | 14.486 | 12 |

## The run that the report quotes

```
DAV:   5    -0.651826299866E+03    0.10156E-02   -0.36081E-03  1184   0.216E-01    0.207E-01
DAV:   6    -0.651826041218E+03    0.25865E-03   -0.62838E-04  1192   0.972E-02    0.683E-02
DAV:   7    -0.651825970128E+03    0.71090E-04   -0.28549E-05   840   0.362E-02    0.273E-02
DAV:   8    -0.651825978481E+03   -0.83527E-05   -0.18593E-05   704   0.205E-02    0.104E-02
DAV:   9    -0.651825970084E+03    0.83971E-05   -0.11910E-05   608   0.245E-02    0.496E-03
DAV:  10    -0.651825972983E+03   -0.28997E-05   -0.22939E-06   496   0.154E-02    0.245E-03
DAV:  11    -0.651825971655E+03    0.13287E-05   -0.16721E-06   496   0.188E-02
   1 F= -.65182597E+03 E0= -.65182597E+03  d E =-.311233E-11
```

```
  FREE ENERGIE OF THE ION-ELECTRON SYSTEM (eV)
  ---------------------------------------------------
  free  energy   TOTEN  =      -651.82597165 eV

  energy  without entropy=     -651.82597165  energy(sigma->0) =     -651.82597165
 POSITION                                       TOTAL-FORCE (eV/Angst)
 -----------------------------------------------------------------------------------
      2.93967     -3.15009     -7.25164         0.003681     -0.016632      0.014799
      8.81902     -3.15009     -7.25164        -0.000328     -0.000764      0.007776
      2.93967     -3.15009      3.42999        -0.006937      0.004159      0.002303
      8.81902     -3.15009      3.42999         0.000692      0.000431      0.008825
      0.00000     -6.30019     -8.77080         0.004148     -0.001108     -0.007257
      5.87935      0.00000      1.91083        -0.008276      0.005998     -0.002112
      0.00000     -6.30019      1.91083        -0.000186      0.000638     -0.010568
      5.87935     -6.30019      1.91083        -0.000063     -0.000537     -0.011470
      0.00000     -6.30019     -1.91083        -0.008275      0.006625      0.021141
      5.87935     -6.30019     -1.91083         0.004006     -0.000468      0.015846
      0.00000     -6.30019      8.77080        -0.000119     -0.001150      0.011983
      5.87935      0.00000     -1.91083        -0.000094      0.000077      0.012832
      2.93967     -3.15009     -3.42999        -0.006914      0.003768     -0.015347
      8.81902     -3.15009     -3.42999        -0.000622     -0.000713     -0.010294
      2.93967     -3.15009      7.25164         0.003713     -0.016479     -0.003651
      8.81902     -3.15009      7.25164         0.000806      0.000394     -0.009164
      4.49713     -2.07807     -1.72855        -0.000497      0.002874      0.003614
     10.37648     -2.07807     -1.72855         0.002383      0.006942      0.002808
      4.49713     -8.37826     -1.72855        -0.004464      0.008488     -0.002041
     10.37648      4.22211     -1.72855         0.000804      0.003970      0.004726
      4.49713     -8.37826      1.72855         0.002175      0.007226     -0.008932
     10.37648      4.22211      1.72855         0.000500      0.003476     -0.006543
      4.49713     -2.07807      1.72855         0.001980      0.001660     -0.007662
     10.37648     -2.07807      1.72855         0.000558      0.005565     -0.006741
      4.31596     -2.00285     -5.34082         0.001966      0.011960      0.000837
     10.19531     -2.00285     -5.34082         0.003342      0.007261      0.001360
      4.31596     -2.00285      5.34082         0.035835     -0.040485      0.013120
     10.19531     -2.00285      5.34082         0.001447      0.009207      0.000505
      1.37628     -7.44743     -0.00000         0.002592     -0.005215     -0.003684
      7.25563     -7.44743      0.00000         0.001718     -0.007207     -0.001961
      1.37628     -1.14724     -0.00000         0.001383     -0.009899     -0.000972
      7.25563     -1.14724     -0.00000         0.002857     -0.009219     -0.000640
      1.55746     -7.37221      3.61226         0.000213     -0.001718      0.004932
      7.43680     -1.07202     -7.06937         0.001254     -0.004477      0.005718
      1.55746     -7.37221     -7.06937         0.027191      0.003947      0.041341
      7.43680     -1.07202      3.61226         0.002506     -0.006046      0.006373
      1.55746     -7.37221      7.06937         0.000016     -0.002489     -0.004130
      7.43680     -1.07202     -3.61226         0.001238     -0.004930     -0.004271
      1.55746     -7.37221     -3.61226        -0.052172     -0.052058      0.065284
      7.43680     -1.07202      7.06937        -0.001917     -0.004788     -0.002748
      1.38222    -10.52230      1.72855        -0.005685     -0.001307     -0.011908
      7.26157      2.07807      1.72855         0.001729     -0.002769     -0.007933
      1.38222     -4.22211      1.72855        -0.001464     -0.005943     -0.007070
      7.26157     -4.22211      1.72855        -0.000574     -0.004821     -0.005667
      1.38222     -4.22211     -1.72855         0.001086     -0.007475      0.002923
      7.26157     -4.22211     -1.72855        -0.001139     -0.005651      0.003951
      1.38222    -10.52230     -1.72855         0.001256     -0.002476      0.001104
      7.26157      2.07807     -1.72855        -0.000104     -0.003811      0.003986
      1.56339     -4.29733     -5.34082         0.030498     -0.055492      0.014185
      7.44274     -4.29733     -5.34082        -0.001146     -0.008856      0.001412
      1.56339     -4.29733      5.34082        -0.002570     -0.003747      0.000423
      7.44274     -4.29733      5.34082        -0.002762     -0.006796      0.000548
      4.50306      1.14724      0.00000        -0.001334      0.010291     -0.003572
     10.38241      1.14724      0.00000        -0.001120      0.007240     -0.000834
      4.50306     -5.15295      0.00000        -0.002881      0.006948     -0.001246
     10.38241     -5.15295      0.00000        -0.002778      0.008577     -0.001672
      4.32189     -5.22817     -3.61226         0.026328      0.013978      0.032279
     10.20124      1.07202      7.06937        -0.000164      0.004765     -0.003687
      4.32189     -5.22817      7.06937        -0.000812      0.007647     -0.004235
     10.20124      1.07202     -3.61226         0.001137      0.003300     -0.002868
      4.32189     -5.22817     -7.06937        -0.047693     -0.039397      0.068930
     10.20124      1.07202      3.61226        -0.000160      0.004505      0.004816
      4.32189     -5.22817      3.61226        -0.001230      0.007391      0.005004
     10.20124      1.07202     -7.06937        -0.002876      0.004532      0.006471
      2.93967     -6.31035     -5.32359        -0.008146      0.178037     -0.250819
      8.81902      0.00000      5.34082         0.000606      0.000125     -0.005875
      2.93967     -6.30019      5.34082         0.000337     -0.010511     -0.001215
      8.81902     -0.00000     -5.34082         0.000901      0.000817     -0.005244
      0.00000     -9.45028     -0.00000         0.001609     -0.007210      0.014339
      5.87935      3.15009      0.00000         0.002643     -0.008104      0.013739
      0.00000     -3.15009      0.00000        -0.000781      0.003709      0.006772
      5.87935     -3.15009      0.00000        -0.000853      0.004219      0.007032
 -----------------------------------------------------------------------------------
    total drift:                               -0.000136     -0.000598     -0.000122
```

## Frequencies at the wave vectors that the supercell holds, in THz

(0.500, 0.000, 0.000): 1.35 1.35 1.66 1.66 2.00 2.00 2.09 2.09 2.86 2.86 3.24 3.24 3.36 3.36 3.48 3.48 4.05 4.05 4.32 4.32 4.40 4.40 4.59 4.59 4.88 4.88 5.09 5.09 5.66 5.66 6.28 6.28 6.41 6.41 6.60 6.60 7.49 7.49 7.67 7.67 8.14 8.14 8.56 8.56 8.89 8.89 9.23 9.23 9.28 9.28 9.93 9.93 10.42 10.42

(−0.250, 0.500, 0.500): 1.51 1.51 1.84 1.84 2.12 2.12 2.30 2.30 2.54 2.54 2.95 2.95 3.30 3.30 3.55 3.55 3.84 3.84 4.29 4.29 4.53 4.53 4.66 4.66 5.00 5.00 5.06 5.06 5.54 5.54 6.24 6.24 6.63 6.63 6.70 6.70 7.34 7.34 7.52 7.52 8.18 8.18 8.26 8.26 8.88 8.88 9.09 9.09 9.93 9.93 10.21 10.21 10.33 10.33

Further known sources of error: the electrons' incomplete convergence; the PAW files or their frozen cores.
